# A shear to the peak of the stress for F2-1: Cs16ScGaFeCoH28

Its self-consistent runs, the preliminary ones and those for corrections included. Energies and band edges depend on the cutoff and k-points, and different programs and functionals share no zero. A gap that is reported also takes in k-points off these meshes
| Program | Functional | Cutoff (eV) | Cell | Å³/atom | k-points | Energy (eV) | Band edges on its mesh (eV) | Pressure (GPa) | Largest force (eV/Å) |
| --- | --- | --- | --- | --- | --- | --- | --- | --- | --- |
| Our DFT code | r2scan+rvv10 (spin) | 500 | Cs16Sc1Fe1Co1Ga1H28 | 23.480 | 6 | −106941.97117 | 4.0057 5.4886 | −0.109 | 0.0330 |
| Our DFT code | r2scan+rvv10 (spin) | 500 | Cs16Sc1Fe1Co1Ga1H28 | 23.077 | 6 | −106941.98967 | 4.1176 5.6054 | −0.001 | 0.0086 |
| Our DFT code | r2scan+rvv10 (spin) | 500 | Cs16Sc1Fe1Co1Ga1H28 | 23.077 | 19 | −106941.98997 | 4.1175 5.6020 | −0.002 | 0.0087 |
| Our DFT code | r2scan+rvv10 (spin) | 500 | Cs16Sc1Fe1Co1Ga1H28 | 23.077 | 10 | −106941.98841 | 4.1184 5.6008 | −0.018 | 0.0010 |
| Our DFT code | r2scan+rvv10 (spin) | 500 | Cs16Sc1Fe1Co1Ga1H28 | 23.308 | 10 | −106941.97990 | 4.0573 5.5422 | −0.125 | 0.0008 |
| Our DFT code | r2scan+rvv10 (spin) | 500 | Cs16Sc1Fe1Co1Ga1H28 | 23.308 | 10 | −106941.97937 | 4.0575 5.5404 | −0.128 | 0.0022 |
| Our DFT code | r2scan+rvv10 (spin) | 500 | Cs16Sc1Fe1Co1Ga1H28 | 23.308 | 10 | −106941.98148 | 4.0533 5.5334 | −0.131 | 0.0014 |
| Our DFT code | r2scan+rvv10 (spin) | 500 | Cs16Sc1Fe1Co1Ga1H28 | 23.077 | 10 | −106941.98680 | 4.1243 5.6068 | −0.032 | 0.0015 |
| Our DFT code | r2scan+rvv10 (spin) | 500 | Cs16Sc1Fe1Co1Ga1H28 | 23.077 | 10 | −106941.98553 | 4.1196 5.6013 | −0.024 | 0.0012 |
| Our DFT code | r2scan+rvv10 (spin) | 500 | Cs16Sc1Fe1Co1Ga1H28 | 23.034 | 10 | −106941.98876 | 4.1303 5.6121 | 0.001 | 0.0018 |
| Our DFT code | r2scan+rvv10 (spin) | 500 | Cs16Sc1Fe1Co1Ga1H28 | 22.902 | 10 | −106941.96766 | 4.1739 5.6505 | −0.011 | 0.0017 |
| Our DFT code | r2scan+rvv10 (spin) | 500 | Cs16Sc1Fe1Co1Ga1H28 | 22.908 | 10 | −106941.97025 | 4.1681 5.6469 | −0.018 | 0.0020 |
| Our DFT code | r2scan+rvv10 (spin) | 500 | Cs16Sc1Fe1Co1Ga1H28 | 22.862 | 10 | −106941.97087 | 4.1816 5.6597 | −0.008 | 0.0007 |
| Our DFT code | r2scan+rvv10 (spin) | 500 | Cs16Sc1Fe1Co1Ga1H28 | 22.838 | 10 | −106941.97087 | 4.1877 5.6660 | 0.005 | 0.0007 |
| Our DFT code | r2scan+rvv10 (spin) | 500 | Cs16Sc1Fe1Co1Ga1H28 | 22.847 | 10 | −106941.97090 | 4.1855 5.6638 | −0.001 | 0.0019 |
| Our DFT code | r2scan+rvv10 (spin) | 500 | Cs16Sc1Fe1Co1Ga1H28 | 22.990 | 10 | −106941.98446 | 4.1434 5.6238 | 0.001 | 0.0022 |
| Our DFT code | r2scan+rvv10 (spin) | 500 | Cs16Sc1Fe1Co1Ga1H28 | 22.998 | 10 | −106941.98454 | 4.1404 5.6212 | −0.002 | 0.0009 |
| Our DFT code | r2scan+rvv10 (spin) | 500 | Cs16Sc1Fe1Co1Ga1H28 | 22.962 | 10 | −106941.97786 | 4.1512 5.6306 | −0.008 | 0.0008 |
| Our DFT code | r2scan+rvv10 (spin) | 500 | Cs16Sc1Fe1Co1Ga1H28 | 22.947 | 10 | −106941.97794 | 4.1548 5.6340 | −0.001 | 0.0007 |
| Our DFT code | r2scan+rvv10 (spin) | 500 | Cs16Sc1Fe1Co1Ga1H28 | 22.895 | 10 | −106941.97039 | 4.1730 5.6506 | −0.015 | 0.0005 |
| Our DFT code | r2scan+rvv10 (spin) | 500 | Cs16Sc1Fe1Co1Ga1H28 | 22.862 | 10 | −106941.97086 | 4.1819 5.6600 | −0.007 | 0.0017 |
| Our DFT code | r2scan+rvv10 (spin) | 500 | Cs16Sc1Fe1Co1Ga1H28 | 22.841 | 10 | −106941.97090 | 4.1871 5.6658 | −0.000 | 0.0013 |
| Our DFT code | r2scan+rvv10 (spin) | 500 | Cs16Sc1Fe1Co1Ga1H28 | 22.972 | 10 | −106941.98147 | 4.1472 5.6271 | 0.000 | 0.0021 |
| Our DFT code | r2scan+rvv10 (spin) | 500 | Cs16Sc1Fe1Co1Ga1H28 | 22.921 | 10 | −106941.97417 | 4.1637 5.6419 | −0.006 | 0.0024 |
| Our DFT code | r2scan+rvv10 (spin) | 500 | Cs16Sc1Fe1Co1Ga1H28 | 22.907 | 10 | −106941.97422 | 4.1668 5.6451 | 0.001 | 0.0012 |
